# A search for the first reaction for S1: LuGa2W3

Its self-consistent runs, the preliminary ones and those for corrections included. Energies and band edges depend on the cutoff and k-points, and different programs and functionals share no zero
| Program | Functional | Cutoff (eV) | Cell | Å³/atom | k-points | Energy (eV) | Pressure (GPa) | Largest force (eV/Å) |
| --- | --- | --- | --- | --- | --- | --- | --- | --- |
| VASP | r2scan+rvv10 (spin) | 500 | Lu2Ga4 | 18.688 | 12 | −122.42933 |  | 0.1951 |
| VASP | r2scan+rvv10 | 600 | Lu2Ga4 | 18.732 | 20 | −122.44531 | −0.055 | 0.0190 |
| VASP | r2scan+rvv10 (spin) | 500 | Lu2Ga4 | 18.732 | 51 | −122.48053 |  | 0.0855 |
| VASP | r2scan+rvv10 | 500 | Lu2Ga4 | 18.732 | 51 | −122.48053 |  | 0.0854 |
| VASP | r2scan+rvv10 | 600 | Lu2Ga4 | 18.732 | 89 | −122.47660 | 0.104 | 0.0755 |
| VASP | r2scan+rvv10 (spin) | 500 | Lu3Ga5Cu1 | 18.268 | 9 | −183.15561 |  | 0.1024 |
| VASP | r2scan+rvv10 | 600 | Lu3Ga5Cu1 | 18.144 | 16 | −183.20193 | 0.081 | 0.0027 |
| VASP | r2scan+rvv10 (spin) | 500 | Lu3Ga5Cu1 | 18.144 | 25 | −183.22756 |  | 0.0231 |
| VASP | r2scan+rvv10 | 500 | Lu3Ga5Cu1 | 18.144 | 25 | −183.22756 |  | 0.0230 |
| VASP | r2scan+rvv10 | 600 | Lu3Ga5Cu1 | 18.144 | 42 | −183.17363 | 0.136 | 0.0232 |
| VASP | r2scan+rvv10 (spin) | 500 | Lu3Ga7Cu4 | 16.299 | 12 | −237.90005 |  | 0.2583 |
| VASP | r2scan+rvv10 | 600 | Lu3Ga7Cu4 | 16.168 | 14 | −237.89170 | −0.021 | 0.0070 |
| VASP | r2scan+rvv10 (spin) | 500 | Lu3Ga7Cu4 | 16.168 | 40 | −237.95920 |  | 0.0636 |
| VASP | r2scan+rvv10 | 500 | Lu3Ga7Cu4 | 16.168 | 40 | −237.95922 |  | 0.0624 |
| VASP | r2scan+rvv10 | 600 | Lu3Ga7Cu4 | 16.168 | 69 | −237.95011 | 0.561 | 0.0647 |
| VASP | r2scan+rvv10 (spin) | 500 | Cu2Ga4Lu2 | 16.737 | 12 | −143.89102 |  | 0.0781 |
| VASP | r2scan+rvv10 | 600 | Cu2Ga4Lu2 | 16.573 | 18 | −143.89176 | 0.048 | 0.0117 |
| VASP | r2scan+rvv10 (spin) | 500 | Cu2Ga4Lu2 | 16.573 | 45 | −143.94503 |  | 0.0485 |
| VASP | r2scan+rvv10 | 500 | Cu2Ga4Lu2 | 16.573 | 45 | −143.94504 |  | 0.0486 |
| VASP | r2scan+rvv10 | 600 | Cu2Ga4Lu2 | 16.573 | 70 | −143.92615 | 0.157 | 0.0225 |
| VASP | r2scan+rvv10 (spin) | 500 | Lu8Ga12Cu4 | 18.142 | 6 | −487.71569 |  | 0.1129 |
| VASP | r2scan+rvv10 (spin) | 600 | Lu8Ga12Cu4 | 18.137 | 9 | −487.85067 | 0.037 | 0.0105 |
| VASP | r2scan+rvv10 | 500 | Lu8Ga12Cu4 | 18.137 | 12 | −487.76469 |  | 0.0970 |
| VASP | r2scan+rvv10 (spin) | 500 | Lu8Ga12Cu4 | 18.137 | 12 | −487.77359 |  | 0.0743 |
| VASP | r2scan+rvv10 (spin) | 600 | Lu8Ga12Cu4 | 18.137 | 20 | −487.69544 | −0.025 | 0.0328 |
| VASP | r2scan+rvv10 (spin) | 500 | Lu3Ga8Cu3 | 16.565 | 10 | −238.31659 |  | 0.0826 |
| VASP | r2scan+rvv10 | 600 | Lu3Ga8Cu3 | 16.509 | 12 | −238.17016 | 0.003 | 0.0085 |
| VASP | r2scan+rvv10 (spin) | 500 | Lu3Ga8Cu3 | 16.509 | 30 | −238.29081 |  | 0.0689 |
| VASP | r2scan+rvv10 | 500 | Lu3Ga8Cu3 | 16.509 | 30 | −238.29076 |  | 0.0718 |
| VASP | r2scan+rvv10 | 600 | Lu3Ga8Cu3 | 16.509 | 54 | −238.29096 | −0.092 | 0.0790 |
| VASP | r2scan+rvv10 (spin) | 500 | K6Cl5 | 34.375 | 8 | −99.92117 |  | 0.0998 |
| VASP | r2scan+rvv10 (spin) | 600 | K6Cl5 | 33.472 | 8 | −99.96918 | −0.011 | 0.0021 |
| VASP | r2scan+rvv10 | 500 | K6Cl5 | 33.472 | 10 | −99.70750 |  | 0.0521 |
| VASP | r2scan+rvv10 (spin) | 500 | K6Cl5 | 33.472 | 10 | −99.95143 |  | 0.0021 |
| VASP | r2scan+rvv10 (spin) | 600 | K6Cl5 | 33.472 | 24 | −99.97040 | 0.054 | 0.0032 |
| VASP | r2scan+rvv10 (spin) | 500 | Cl4K2 | 32.217 | 12 | −48.71531 |  | 0.0514 |
| VASP | r2scan+rvv10 | 600 | Cl4K2 | 30.913 | 9 | −48.74964 | −0.007 | 0.0246 |
| VASP | r2scan+rvv10 | 600 | Cl4K2 | 30.913 | 36 | −48.74955 | 0.051 | 0.0250 |
| VASP | r2scan+rvv10 (spin) | 500 | K1Cl1 | 31.008 | 8 | −18.44474 |  | 0.0000 |
| VASP | r2scan+rvv10 | 600 | K1Cl1 | 30.236 | 8 | −18.45050 | 0.006 | 0.0000 |
| VASP | r2scan+rvv10 | 600 | K1Cl1 | 30.236 | 20 | −18.45070 | 0.049 | 0.0000 |
| VASP | r2scan+rvv10 (spin) | 500 | K2Cl2 | 31.066 | 15 | −36.77317 |  | 0.0047 |
| VASP | r2scan+rvv10 | 600 | K2Cl2 | 30.262 | 12 | −36.78520 | 0.008 | 0.0013 |
| VASP | r2scan+rvv10 | 600 | K2Cl2 | 30.262 | 40 | −36.78557 | 0.051 | 0.0022 |
| VASP | r2scan+rvv10 (spin) | 500 | K4Cl4 | 31.226 | 10 | −73.54196 |  | 0.0143 |
| VASP | r2scan+rvv10 | 600 | K4Cl4 | 30.250 | 8 | −73.57086 | 0.040 | 0.0034 |
| VASP | r2scan+rvv10 | 600 | K4Cl4 | 30.250 | 24 | −73.57118 | 0.061 | 0.0041 |
| VASP | r2scan+rvv10 (spin) | 500 | Lu1Ga3 | 17.895 | 8 | −72.29747 |  | 0.0000 |
| VASP | r2scan+rvv10 | 600 | Lu1Ga3 | 17.903 | 10 | −72.23494 | 0.005 | 0.0000 |
| VASP | r2scan+rvv10 | 600 | Lu1Ga3 | 17.903 | 70 | −72.35551 | −0.109 | 0.0000 |
| VASP | r2scan+rvv10 (spin) | 500 | K12Lu4Cl24 | 29.206 | 4 | −483.40467 |  | 0.0873 |
| VASP | r2scan+rvv10 | 600 | K12Lu4Cl24 | 28.397 | 3 | −483.64632 | −0.002 | 0.0179 |
| VASP | r2scan+rvv10 | 600 | K12Lu4Cl24 | 28.397 | 10 | −483.65083 | 0.016 | 0.0175 |
